# Local structure and the atoms' vibrations: LaYb2Ge3F19, polymorph S25

The nominal charges in LaYb2Ge3F19 are La +3, Yb +2, Ge +4 and F -1.

Local structure and the atoms' vibrations of polymorph S25: near contacts, from the learned potential's harmonic phonons
| Pair | Contacts in the primitive cell | Mean length (Å) | Static variance (Å²) | Thermal σ² at 20 K (Å²) | At 300 K | Range of lengths (Å) | Range of σ² at 300 K |
| --- | --- | --- | --- | --- | --- | --- | --- |
| Ge–F | 15 | 1.804 | 0.0015 | 0.0021 | 0.0025 | 1.760 to 1.891 | 0.0020 to 0.0036 |
| La–F | 9 | 2.474 | 0.0187 | 0.0034 | 0.0079 | 2.305 to 2.750 | 0.0043 to 0.0182 |
| Yb–F | 16 | 2.249 | 0.0085 | 0.0030 | 0.0061 | 2.139 to 2.424 | 0.0038 to 0.0135 |

The atoms' vibrations in S25, where β is the reduced partition function ratio for a nominal isotope one unit heavier than the element's mean mass
| Element | Kinetic energy at 300 K (meV) | Mean force constant (N/m) | 1000 ln β per mass unit at 300 K | At 600 K |
| --- | --- | --- | --- | --- |
| F | 47.86 | 149 | 17.57 | 4.68 |
| Ge | 46.72 | 503 | 4.17 | 1.12 |
| La | 40.91 | 242 | 0.59 | 0.15 |
| Yb | 40.74 | 277 | 0.44 | 0.11 |

Limits and warnings
The motion is harmonic, so the peaks are symmetric. These values have no error bar of their own.
The potential has no spins, so magnetic order, its heat capacity and its coupling to the lattice are left out.
No separate long-range electric term is added to the phonons, so the splitting of longitudinal from transverse optical modes is missing at Γ and rough near it.

Wall time and hardware
The phonons, the pair distributions and the neutron spectra together, in the learned potential, for S25 (25 atoms in the cell): 50 s on one H100 and 20 CPU cores, both shared with up to five other calculations.
